# Phonons of K2MnF5 in DFT: K8MnZn2Co2Cu2PtF24

Calculated with VASP (r²SCAN+rVV10) and phonopy.

## The displacements

| Run | Atom | Displacement (Å) | Energy above the undisplaced cell (meV) | Restoring force over displacement (eV/Å²) | Electronic steps |
| --- | --- | --- | --- | --- | --- |
| 1 | F 1 | 0.0200 0.0000 0.0000 | 0.64 | 3.529 | 21 |
| 2 | F 1 | −0.0085 0.0181 0.0000 | 0.48 | 3.542 | 21 |
| 3 | F 1 | −0.0037 −0.0058 0.0188 | 0.97 | 3.801 | 21 |
| 4 | F 2 | 0.0200 0.0000 0.0000 | 0.97 | 3.810 | 21 |
| 5 | F 2 | −0.0085 0.0181 0.0000 | 0.98 | 3.779 | 21 |
| 6 | F 2 | −0.0037 −0.0058 0.0188 | 1.97 | 10.068 | 21 |
| 7 | F 3 | 0.0200 0.0000 0.0000 | 0.63 | 3.404 | 21 |
| 8 | F 3 | −0.0085 0.0181 0.0000 | 1.38 | 6.919 | 21 |
| 9 | F 3 | −0.0037 −0.0058 0.0188 | 2.24 | 11.730 | 21 |
| 10 | F 4 | 0.0200 0.0000 0.0000 | 2.06 | 9.603 | 21 |
| 11 | F 4 | −0.0085 0.0181 0.0000 | 1.91 | 10.473 | 21 |
| 12 | F 4 | −0.0037 −0.0058 0.0188 | 0.59 | 2.794 | 21 |
| 13 | F 5 | 0.0200 0.0000 0.0000 | 1.11 | 6.035 | 21 |
| 14 | F 5 | −0.0085 0.0181 0.0000 | 1.54 | 10.182 | 21 |
| 15 | F 5 | −0.0037 −0.0058 0.0188 | 2.13 | 9.081 | 21 |
| 16 | F 6 | 0.0200 0.0000 0.0000 | 1.34 | 6.970 | 21 |
| 17 | F 6 | −0.0085 0.0181 0.0000 | 0.63 | 3.402 | 21 |
| 18 | F 6 | −0.0037 −0.0058 0.0188 | 2.24 | 11.636 | 21 |
| 19 | F 7 | 0.0200 0.0000 0.0000 | 1.38 | 5.824 | 21 |
| 20 | F 7 | −0.0085 0.0181 0.0000 | 2.57 | 12.948 | 21 |
| 21 | F 7 | −0.0037 −0.0058 0.0188 | 1.18 | 6.184 | 21 |
| 22 | F 8 | 0.0200 0.0000 0.0000 | 1.47 | 10.263 | 21 |
| 23 | F 8 | −0.0085 0.0181 0.0000 | 1.11 | 6.000 | 21 |
| 24 | F 8 | −0.0037 −0.0058 0.0188 | 2.15 | 8.967 | 21 |
| 25 | F 9 | 0.0200 0.0000 0.0000 | 0.82 | 4.349 | 21 |
| 26 | F 9 | −0.0085 0.0181 0.0000 | 0.96 | 4.654 | 21 |
| 27 | F 9 | −0.0037 −0.0058 0.0188 | 0.62 | 3.075 | 21 |
| 28 | F 10 | 0.0200 0.0000 0.0000 | 2.79 | 14.006 | 21 |
| 29 | F 10 | −0.0085 0.0181 0.0000 | 0.95 | 5.778 | 21 |
| 30 | F 10 | −0.0037 −0.0058 0.0188 | 1.39 | 5.987 | 21 |
| 31 | K 21 | 0.0200 0.0000 0.0000 | 0.50 | 2.223 | 21 |
| 32 | K 21 | −0.0085 0.0181 0.0000 | 0.53 | 2.946 | 21 |
| 33 | K 21 | −0.0037 −0.0058 0.0188 | 0.52 | 2.430 | 21 |
| 34 | K 22 | 0.0200 0.0000 0.0000 | 0.56 | 3.020 | 21 |
| 35 | K 22 | −0.0085 0.0181 0.0000 | 0.45 | 2.253 | 21 |
| 36 | K 22 | −0.0037 −0.0058 0.0188 | 0.56 | 2.453 | 21 |
| 37 | K 23 | 0.0200 0.0000 0.0000 | 0.98 | 4.885 | 21 |
| 38 | K 23 | −0.0085 0.0181 0.0000 | 0.99 | 4.864 | 21 |
| 39 | K 23 | −0.0037 −0.0058 0.0188 | 0.89 | 4.256 | 21 |
| 40 | K 24 | 0.0200 0.0000 0.0000 | 0.55 | 2.784 | 21 |
| 41 | K 24 | −0.0085 0.0181 0.0000 | 0.55 | 2.834 | 21 |
| 42 | K 24 | −0.0037 −0.0058 0.0188 | 0.81 | 3.652 | 21 |
| 43 | Mn 29 | 0.0200 0.0000 0.0000 | 5.55 | 27.772 | 21 |
| 44 | Mn 29 | −0.0085 0.0181 0.0000 | 5.54 | 27.692 | 21 |
| 45 | Mn 29 | −0.0037 −0.0058 0.0188 | 6.45 | 32.528 | 21 |
| 46 | Mn 30 | 0.0200 0.0000 0.0000 | 6.47 | 32.303 | 21 |
| 47 | Mn 30 | −0.0085 0.0181 0.0000 | 3.53 | 17.450 | 21 |
| 48 | Mn 30 | −0.0037 −0.0058 0.0188 | 6.43 | 32.101 | 21 |
| 49 | Mn 31 | 0.0200 0.0000 0.0000 | 3.54 | 17.522 | 21 |
| 50 | Mn 31 | −0.0085 0.0181 0.0000 | 6.47 | 32.315 | 21 |
| 51 | Mn 31 | −0.0037 −0.0058 0.0188 | 6.44 | 32.166 | 21 |
| 52 | Mn 32 | 0.0200 0.0000 0.0000 | 5.04 | 25.113 | 21 |
| 53 | Mn 32 | −0.0085 0.0181 0.0000 | 5.05 | 25.155 | 21 |
| 54 | Mn 32 | −0.0037 −0.0058 0.0188 | 4.98 | 24.653 | 21 |
| 55 | F 1 | −0.0200 −0.0000 −0.0000 | 0.78 | 3.512 | 21 |
| 56 | F 1 | 0.0085 −0.0181 −0.0000 | 0.93 | 3.509 | 21 |
| 57 | F 1 | 0.0037 0.0058 −0.0188 | 0.55 | 3.728 | 21 |
| 58 | F 2 | −0.0200 −0.0000 −0.0000 | 0.54 | 3.765 | 21 |
| 59 | F 2 | 0.0085 −0.0181 −0.0000 | 0.52 | 3.762 | 21 |
| 60 | F 2 | 0.0037 0.0058 −0.0188 | 2.15 | 10.560 | 21 |
| 61 | F 3 | −0.0200 −0.0000 −0.0000 | 0.72 | 3.364 | 21 |
| 62 | F 3 | 0.0085 −0.0181 −0.0000 | 1.40 | 6.982 | 21 |
| 63 | F 3 | 0.0037 0.0058 −0.0188 | 2.29 | 10.938 | 21 |
| 64 | F 4 | −0.0200 −0.0000 −0.0000 | 1.92 | 10.367 | 21 |
| 65 | F 4 | 0.0085 −0.0181 −0.0000 | 2.12 | 9.686 | 21 |
| 66 | F 4 | 0.0037 0.0058 −0.0188 | 0.53 | 2.788 | 21 |
| 67 | F 5 | −0.0200 −0.0000 −0.0000 | 1.31 | 6.082 | 21 |
| 68 | F 5 | 0.0085 −0.0181 −0.0000 | 2.40 | 9.565 | 21 |
| 69 | F 5 | 0.0037 0.0058 −0.0188 | 1.59 | 9.516 | 21 |
| 70 | F 6 | −0.0200 −0.0000 −0.0000 | 1.46 | 7.027 | 21 |
| 71 | F 6 | 0.0085 −0.0181 −0.0000 | 0.73 | 3.345 | 21 |
| 72 | F 6 | 0.0037 0.0058 −0.0188 | 2.26 | 10.901 | 21 |
| 73 | F 7 | −0.0200 −0.0000 −0.0000 | 0.94 | 5.765 | 21 |
| 74 | F 7 | 0.0085 −0.0181 −0.0000 | 2.82 | 14.030 | 21 |
| 75 | F 7 | 0.0037 0.0058 −0.0188 | 1.25 | 6.004 | 21 |
| 76 | F 8 | −0.0200 −0.0000 −0.0000 | 2.50 | 9.641 | 21 |
| 77 | F 8 | 0.0085 −0.0181 −0.0000 | 1.29 | 6.030 | 21 |
| 78 | F 8 | 0.0037 0.0058 −0.0188 | 1.53 | 9.411 | 21 |
| 79 | F 9 | −0.0200 −0.0000 −0.0000 | 0.98 | 4.589 | 21 |
| 80 | F 9 | 0.0085 −0.0181 −0.0000 | 0.86 | 4.419 | 21 |
| 81 | F 9 | 0.0037 0.0058 −0.0188 | 0.61 | 3.083 | 21 |
| 82 | F 10 | −0.0200 −0.0000 −0.0000 | 2.59 | 12.938 | 21 |
| 83 | F 10 | 0.0085 −0.0181 −0.0000 | 1.37 | 5.822 | 21 |
| 84 | F 10 | 0.0037 0.0058 −0.0188 | 1.05 | 6.188 | 21 |
| 85 | K 21 | −0.0200 −0.0000 −0.0000 | 0.39 | 2.230 | 21 |
| 86 | K 21 | 0.0085 −0.0181 −0.0000 | 0.65 | 2.958 | 21 |
| 87 | K 21 | 0.0037 0.0058 −0.0188 | 0.44 | 2.369 | 21 |
| 88 | K 22 | −0.0200 −0.0000 −0.0000 | 0.65 | 3.035 | 21 |
| 89 | K 22 | 0.0085 −0.0181 −0.0000 | 0.46 | 2.258 | 21 |
| 90 | K 22 | 0.0037 0.0058 −0.0188 | 0.41 | 2.403 | 21 |
| 91 | K 23 | −0.0200 −0.0000 −0.0000 | 0.96 | 4.838 | 21 |
| 92 | K 23 | 0.0085 −0.0181 −0.0000 | 0.95 | 4.816 | 21 |
| 93 | K 23 | 0.0037 0.0058 −0.0188 | 0.83 | 4.320 | 21 |
| 94 | K 24 | −0.0200 −0.0000 −0.0000 | 0.55 | 2.709 | 21 |
| 95 | K 24 | 0.0085 −0.0181 −0.0000 | 0.56 | 2.758 | 21 |
| 96 | K 24 | 0.0037 0.0058 −0.0188 | 0.68 | 3.774 | 21 |
| 97 | Mn 29 | −0.0200 −0.0000 −0.0000 | 5.55 | 27.770 | 21 |
| 98 | Mn 29 | 0.0085 −0.0181 −0.0000 | 5.54 | 27.687 | 21 |
| 99 | Mn 29 | 0.0037 0.0058 −0.0188 | 6.45 | 32.529 | 21 |
| 100 | Mn 30 | −0.0200 −0.0000 −0.0000 | 6.47 | 32.310 | 21 |
| 101 | Mn 30 | 0.0085 −0.0181 −0.0000 | 3.53 | 17.444 | 21 |
| 102 | Mn 30 | 0.0037 0.0058 −0.0188 | 6.43 | 32.106 | 21 |
| 103 | Mn 31 | −0.0200 −0.0000 −0.0000 | 3.54 | 17.513 | 21 |
| 104 | Mn 31 | 0.0085 −0.0181 −0.0000 | 6.47 | 32.319 | 21 |
| 105 | Mn 31 | 0.0037 0.0058 −0.0188 | 6.44 | 32.162 | 21 |
| 106 | Mn 32 | −0.0200 −0.0000 −0.0000 | 5.04 | 25.119 | 21 |
| 107 | Mn 32 | 0.0085 −0.0181 −0.0000 | 5.05 | 25.148 | 21 |
| 108 | Mn 32 | 0.0037 0.0058 −0.0188 | 4.98 | 24.650 | 21 |

## The run that the report quotes

```
DAV:  15    -0.283597929201E+03   -0.76094E-03   -0.61548E-03 12680   0.453E-01    0.772E-02
DAV:  16    -0.283597986752E+03   -0.57551E-04   -0.76863E-04 14080   0.192E-01    0.482E-02
DAV:  17    -0.283597998051E+03   -0.11299E-04   -0.76781E-05 13608   0.989E-02    0.287E-02
DAV:  18    -0.283598037029E+03   -0.38977E-04   -0.47710E-05 12808   0.553E-02    0.866E-03
DAV:  19    -0.283598035128E+03    0.19007E-05   -0.10258E-05 11464   0.259E-02    0.578E-03
DAV:  20    -0.283598030707E+03    0.44209E-05   -0.18904E-06  6496   0.194E-02    0.393E-03
DAV:  21    -0.283598030087E+03    0.61985E-06   -0.12364E-06  6112   0.175E-02
   1 F= -.28359803E+03 E0= -.28359803E+03  d E =-.844776E-24  mag=    16.0000
```

```
  FREE ENERGIE OF THE ION-ELECTRON SYSTEM (eV)
  ---------------------------------------------------
  free  energy   TOTEN  =      -283.59803009 eV

  energy  without entropy=     -283.59803009  energy(sigma->0) =     -283.59803009
 POSITION                                       TOTAL-FORCE (eV/Angst)
 -----------------------------------------------------------------------------------
     -1.44648      3.35190      4.01979         0.003909      0.015550     -0.014399
     -2.10968      2.31091      6.71338        -0.009471     -0.022014     -0.019321
      2.53243      2.81344      8.36576        -0.033201      0.039223      0.197435
     -0.92522      0.69171      5.02979        -0.005832      0.005886     -0.008247
      0.36927      3.75094      6.19861        -0.002430      0.033404     -0.018998
     -0.60755      0.21566      8.35582         0.008390      0.009737      0.011925
      4.25711     -1.68395      9.30892         0.032619     -0.084864      0.091626
      1.15504     -1.32855      6.17768         0.032645      0.016506     -0.015186
      1.87866      1.09432      0.01707        -0.002605     -0.001459      0.023604
      0.39599      3.51060      0.76980        -0.005454      0.014081      0.002534
      1.76798     -0.09740      9.30430        -0.004420     -0.006310      0.015473
      0.28530      2.31888     10.05704        -0.007951     -0.002060      0.023288
      1.00893      4.74175      3.89643        -0.024948     -0.017436      0.001705
      2.77151      3.19754      1.71829         0.002754      0.001700      0.005077
     -2.09314      5.09715      0.76519         0.057339     -0.085910      0.095159
      3.08919      2.72149      5.04432         0.009236     -0.007291     -0.006302
      1.79470     -0.33773      3.87550        -0.010217     -0.023858     -0.003545
     -0.36846      0.59976      1.70834        -0.041451      0.044238      0.209190
      4.27364      1.10229      3.36073         0.013204      0.014564     -0.004675
      3.61044      0.06130      6.05432        -0.004745     -0.015593      0.000326
      1.13631      1.26705      6.69451         0.003077      0.009243      0.006459
     -1.41646     -1.68349      6.67577        -0.002165     -0.009558      0.016954
     -3.08469      0.78837      8.55872        -0.005071      0.000270     -0.010499
      1.94346     -2.56176      8.36747         0.003465      0.002340     -0.006653
      5.24866      2.62483      1.51539        -0.003973      0.003404     -0.003790
      0.22051      5.97497      1.70664         0.002278      0.000315      0.004886
      1.02766      2.14615      3.37960         0.008476      0.005588      0.012760
      3.58043      5.09669      3.39834        -0.005640     -0.012379      0.025479
      2.59918     -1.54573      5.03189         0.004174     -0.005028      0.025473
      2.06878      3.25801      0.01088        -0.005199     -0.027885     -0.029788
     -0.00369     -0.00580      0.01878        -0.002871      0.101845     -0.654148
     -2.50399      1.70092      5.03134        -0.003923      0.003751      0.026198
 -----------------------------------------------------------------------------------
    total drift:                                0.001001     -0.000601     -0.003035
```

## Frequencies at the wave vectors that the supercell holds, in THz

Further known sources of error: the phonons' missing dipole–dipole term.
